# Thermodynamic integration for S2: SbWS4F

Its self-consistent runs, the preliminary ones and those for corrections included. Energies and band edges depend on the cutoff and k-points, and different programs and functionals share no zero
| Program | Functional | Cutoff (eV) | Cell | Å³/atom | k-points | Energy (eV) | Pressure (GPa) | Largest force (eV/Å) |
| --- | --- | --- | --- | --- | --- | --- | --- | --- |
| VASP | r2scan+rvv10 | 600 | W6Sb6S24F6 | 21.613 | 7 | −712.98705 | 0.104 | 0.0553 |
| VASP | r2scan+rvv10 | 600 | W12Sb12S48F12 | 21.713 | 3 | −1409.77014 | 0.860 | 3.3338 |
| VASP | r2scan+rvv10 | 600 | W12Sb12S48F12 | 22.684 | 3 | −1409.62648 | 0.046 | 5.1972 |
| VASP | r2scan+rvv10 | 600 | W12Sb12S48F12 | 22.790 | 3 | −1390.84255 | 0.813 | 7.3360 |
| VASP | r2scan+rvv10 | 600 | W12Sb12S48F12 | 21.651 | 3 | −1422.87853 | 0.676 | 2.2042 |
| VASP | r2scan+rvv10 | 600 | W12Sb12S48F12 | 23.999 | 3 | −1393.47868 | −2.395 | 4.9680 |
| VASP | r2scan+rvv10 | 600 | W12Sb12S48F12 | 23.375 | 3 | −1399.85619 | −0.444 | 6.2033 |
| VASP | r2scan+rvv10 | 600 | W12Sb12S48F12 | 23.135 | 3 | −1414.71832 | −1.710 | 4.6285 |
| VASP | r2scan+rvv10 | 600 | W12Sb12S48F12 | 21.847 | 3 | −1418.07835 | 0.489 | 3.6091 |
| VASP | r2scan+rvv10 | 600 | W12Sb12S48F12 | 23.763 | 3 | −1400.01830 | −0.600 | 6.1132 |
| VASP | r2scan+rvv10 | 600 | W12Sb12S48F12 | 22.707 | 3 | −1419.72722 | −0.754 | 2.2329 |
| VASP | r2scan+rvv10 | 600 | W12Sb12S48F12 | 22.175 | 3 | −1422.19367 | 0.621 | 2.5891 |
| VASP | r2scan+rvv10 | 600 | W12Sb12S48F12 | 21.723 | 3 | −1420.44779 | 0.195 | 3.1531 |
| VASP | r2scan+rvv10 | 600 | W12Sb12S48F12 | 22.339 | 3 | −1391.69226 | 0.549 | 4.9011 |
